# Searches of neighbouring compositions: Ti6Sn2PbBr36

DFT here is VASP in r²SCAN+rVV10. “The potential” is a learned interatomic potential.

TiPbBr8, as DFT relaxed it:
P21; a 6.879, b 7.484, c 12.682, α 90.0, β 104.2, γ 90.0
Ti 2a 0.674 0.748 0.281
Pb 2a 0.279 0.855 0.495
Br 2a 0.804 0.794 0.886
Br 2a 0.997 0.551 0.004
Br 2a 0.969 0.919 0.269
Br 2a 0.497 0.788 0.101
Br 2a 0.508 0.038 0.342
Br 2a 0.189 0.955 0.735
Br 2a 0.383 0.576 0.341
Br 2a 0.852 0.736 0.500
Ti has 6 Br at 2.33–2.75 Å; Pb has 8 Br at 3.00–3.34 Å; Br–Br contacts of 2.52–2.57 Å.

The relaxation of TiPbBr8 on the coarser k-mesh, printed by the script:
step   energy/eV  volume/Å³  force/(eV/Å)  pressure/GPa  cycles
   1   -369.3327    626.325        0.4457         0.808       9
   2  -369.33207    638.931        0.4389         0.533      12
   3  -369.40972     626.19        0.3706         0.668      11
   4  -369.45549    627.923        0.3816         0.552      12
   5  -369.48226    638.388        0.1591        -0.279      13
   6  -369.48853    637.795        0.1987        -0.193      11
   7  -369.50563    630.047        0.2306         0.183      10
   8  -369.50145    628.918        0.1537         0.028      10
   9  -369.51253    631.077        0.0957         0.053      11
  10  -369.51423    632.882        0.0826        -0.092      11
  11  -369.51931    631.749        0.0485         0.025      10
  12  -369.52065    631.391        0.0571         0.052      10
  13  -369.52136    630.988        0.0244         0.083      10
  14  -369.52137    632.862        0.0141         0.009      11

VASP's OSZICAR for TiPbBr8, on the final 4×3×2 k-mesh:
       N       E                     dE             d eps       ncg     rms          rms(c)
DAV:   1    -0.369822242081E+03   -0.36982E+03   -0.33606E+00  3822   0.170E+01    0.331E+00
DAV:   2    -0.369828383034E+03   -0.61410E-02   -0.84443E-01  4304   0.148E+01    0.412E+00
DAV:   3    -0.369510347261E+03    0.31804E+00   -0.26017E-01  4312   0.103E+01    0.526E-01
DAV:   4    -0.369521473643E+03   -0.11126E-01   -0.65131E-02  4280   0.139E+00    0.237E-01
DAV:   5    -0.369521262253E+03    0.21139E-03   -0.10048E-02  4624   0.747E-01    0.111E-01
DAV:   6    -0.369521256792E+03    0.54604E-05   -0.13012E-03  4560   0.234E-01    0.321E-02
DAV:   7    -0.369521283445E+03   -0.26653E-04   -0.35944E-04  4440   0.816E-02    0.186E-02
DAV:   8    -0.369521280760E+03    0.26855E-05   -0.31611E-05  3448   0.362E-02
   1 F= -.36952128E+03 E0= -.36952128E+03  d E =-.828689E-95

PbBr4, as DFT relaxed it:
P21; a 8.642, b 4.256, c 8.881, α 90.0, β 100.6, γ 90.0
Pb 2a 0.711 0.955 0.159
Br 2a 0.393 0.955 0.629
Br 2a 0.822 0.702 0.582
Br 2a 0.999 0.934 0.811
Br 2a 0.645 0.455 0.914
Pb has 7 Br at 3.02–3.32 Å; Br–Br contacts of 2.51–2.60 Å.

The relaxation of PbBr4 on the coarser k-mesh, printed by the script:
step   energy/eV  volume/Å³  force/(eV/Å)  pressure/GPa  cycles
   1  -221.74604    320.124        0.3433         0.778       8
   2  -221.74321    313.757         0.347         1.125       9
   3  -221.79412    318.536        0.1253         0.268      11
   4  -221.79998    317.446        0.0865        -0.052      10
   5  -221.81133    315.926        0.0976         0.119      10
   6  -221.81817    315.098        0.0908         0.133      10
   7   -221.8159    312.475        0.2354         0.579      10
   8  -221.83079    314.742        0.0859         0.019       9
   9  -221.83735    314.394        0.1222         0.295      10
  10  -221.84562    314.976        0.0676         0.078      11
  11  -221.85062    313.845        0.0731         0.104      10
  12  -221.85631    314.605        0.0953          0.28      11
  13  -221.86608    316.424        0.0798         0.174       9
  14   -221.8581     320.29        0.2047        -0.512      12
  15  -221.87733     319.47        0.0774        -0.059      10
  16  -221.88119    320.896        0.1321        -0.258       9
  17  -221.88658    321.205        0.1065         -0.18      10
  18  -221.89292     319.99        0.0842          0.05      10
  19  -221.89596    319.914         0.046         0.048       9
  20  -221.89742    320.176        0.0239         0.096      10
  21   -221.8977    321.039        0.0114         0.027      10

VASP's OSZICAR for PbBr4, on the final 6×3×3 k-mesh:
       N       E                     dE             d eps       ncg     rms          rms(c)
DAV:   1    -0.221904623490E+03   -0.22190E+03   -0.14036E+00  3308   0.107E+01    0.651E-01
DAV:   2    -0.221899675063E+03    0.49484E-02   -0.66754E-02  3848   0.208E+00    0.326E-01
DAV:   3    -0.221899125838E+03    0.54922E-03   -0.13816E-02  3312   0.834E-01    0.111E-01
DAV:   4    -0.221899335745E+03   -0.20991E-03   -0.10641E-03  3656   0.199E-01    0.619E-02
DAV:   5    -0.221899405528E+03   -0.69783E-04   -0.32427E-04  3432   0.118E-01    0.171E-02
DAV:   6    -0.221899407872E+03   -0.23442E-05   -0.57409E-05  3248   0.487E-02    0.871E-03
DAV:   7    -0.221899407420E+03    0.45188E-06   -0.84171E-06  2384   0.155E-02
   1 F= -.22189941E+03 E0= -.22189941E+03  d E =-.911237E-11

TiSnPbBr12, as DFT relaxed it:
P1; a 7.392, b 11.218, c 12.332, α 91.1, β 97.0, γ 90.7
Ti 0.807 0.440 0.027
Ti 0.187 0.933 0.111
Sn 0.073 0.714 0.614
Sn 0.702 0.306 0.465
Pb 0.339 0.297 0.098
Pb 0.654 0.806 0.037
Br 0.438 0.404 0.361
Br 0.259 0.738 0.463
Br 0.062 0.903 0.715
Br 0.753 0.666 0.545
Br 0.981 0.816 0.213
Br 0.086 0.508 0.145
Br 0.618 0.567 0.142
Br 0.518 0.368 0.906
Br 0.000 0.312 0.920
Br 0.228 0.562 0.732
Br 0.138 0.214 0.675
Br 0.811 0.610 0.897
Br 0.225 0.132 0.516
Br 0.701 0.094 0.412
Br 0.613 0.062 0.730
Br 0.647 0.331 0.658
Br 0.751 0.272 0.151
Br 0.467 0.869 0.235
Br 0.178 0.112 0.239
Br 0.919 0.004 0.989
Br 0.240 0.764 0.986
Br 0.574 0.862 0.768
Br 0.979 0.408 0.424
Br 0.387 0.058 0.996
Ti has 6 Br at 2.47–2.59 Å; Sn has 4 Br at 2.44–2.49 Å; Pb has 7 or 8 Br at 2.97–3.47 Å; Br–Br contacts of 2.31–2.32 Å.

The relaxation of TiSnPbBr12 on the coarser k-mesh, printed by the script:
step   energy/eV  volume/Å³  force/(eV/Å)  pressure/GPa  cycles
   1  -529.26824    1005.02        0.3796         0.869      12
   2  -529.26782   1025.247         0.373         0.655      13
   3  -529.36869   1009.357        0.1688         0.401      12
   4  -529.40805   1012.882        0.0838        -0.025      13
   5  -529.40768   1014.543        0.1005        -0.053      11
   6  -529.41678   1015.926        0.0537        -0.007      12
   7  -529.41664   1015.581        0.0672         0.017      12
   8  -529.41982   1014.704         0.018         0.006      12

VASP's OSZICAR for TiSnPbBr12, on the final 3×2×2 k-mesh:
       N       E                     dE             d eps       ncg     rms          rms(c)
DAV:   1    -0.536127170848E+03   -0.53613E+03   -0.10935E+01  4808   0.490E+01    0.117E+01
DAV:   2    -0.530106341859E+03    0.60208E+01   -0.88736E+00  5016   0.285E+01    0.760E+00
DAV:   3    -0.529696569072E+03    0.40977E+00   -0.24594E+00  5104   0.233E+01    0.322E+00
DAV:   4    -0.529442902342E+03    0.25367E+00   -0.46829E-01  5208   0.461E+00    0.116E+00
DAV:   5    -0.529441420271E+03    0.14821E-02   -0.10940E-01  5136   0.193E+00    0.543E-01
DAV:   6    -0.529451563588E+03   -0.10143E-01   -0.42380E-02  5224   0.197E+00    0.780E-01
DAV:   7    -0.529443665764E+03    0.78978E-02   -0.35631E-02  4976   0.209E+00    0.373E-01
DAV:   8    -0.529439771031E+03    0.38947E-02   -0.59210E-03  5096   0.841E-01    0.129E-01
DAV:   9    -0.529439845932E+03   -0.74901E-04   -0.34904E-03  4936   0.277E-01    0.119E-01
DAV:  10    -0.529439387016E+03    0.45892E-03   -0.94742E-04  4576   0.255E-01    0.376E-02
DAV:  11    -0.529439423114E+03   -0.36098E-04   -0.22971E-04  4768   0.114E-01    0.197E-02
DAV:  12    -0.529439406678E+03    0.16436E-04   -0.17347E-05  2424   0.477E-02    0.949E-03
DAV:  13    -0.529439406328E+03    0.35024E-06   -0.13103E-05  2368   0.481E-02
   1 F= -.52943941E+03 E0= -.52943941E+03  d E =-.432966E-23

The lowest states of the two searches for PbBr4, in the potential:
group  atoms  Å³/atom  meV/atom
P21       10    32.01       0.0
P21       10    32.02       0.0
P-1       10    32.22       0.6
P-1       20    32.46       1.8
P-1       10    33.77       2.9
P-1       10    33.76       2.9
P1        30    32.27       3.8
P-1       30    32.73       4.5
P-1       20    33.40       4.9
P1        20    32.86       5.2
P1        10    33.68       5.4
P21/m     10    32.53       5.4

The lowest of them:
P21; a 8.269, b 4.374, c 8.907, α 90.0, β 96.4, γ 90.0
Pb 2a 0.769 0.480 0.062
Br 2a 0.380 0.395 0.647
Br 2a 0.804 0.149 0.523
Br 2a 0.981 0.486 0.822
Br 2a 0.615 0.989 0.875
Pb has 6 Br at 2.91–3.29 Å; Br–Br contacts of 2.31 Å.

The lowest states of the two searches for TiPbBr8, in the potential:
group  atoms  Å³/atom  meV/atom
P21       20    31.32       0.0
P21       20    31.31       0.0
P21       20    31.10       0.6
P1        20    31.44       5.2
P-1       20    31.29       5.6
P1        20    31.32       5.7
P21       20    31.57       6.1
P1        20    31.57       6.1
P1        20    31.33       6.9
P1        20    31.28       8.0
P1        20    31.63       8.5
P1        20    32.08       9.9

The lowest of them:
P21; a 6.773, b 7.442, c 12.772, α 90.0, β 103.4, γ 90.0
Ti 2a 0.681 0.755 0.285
Pb 2a 0.282 0.873 0.489
Br 2a 0.761 0.768 0.873
Br 2a 0.040 0.476 0.018
Br 2a 0.977 0.934 0.272
Br 2a 0.501 0.796 0.108
Br 2a 0.514 0.053 0.344
Br 2a 0.175 0.966 0.731
Br 2a 0.387 0.588 0.344
Br 2a 0.851 0.751 0.499
Ti has 6 Br at 2.32–2.71 Å; Pb has 8 Br at 2.97–3.41 Å; Br–Br contacts of 2.30 Å.

The lowest states of the two searches for TiSnPbBr12, in the potential:
group  atoms  Å³/atom  meV/atom
P1        30    33.50       0.0
P1        30    33.96       0.8
P1        30    34.34       1.3
P1        30    33.91       1.7
P1        30    34.16       1.9
P1        30    34.11       3.0
P1        15    33.20      10.2
C2/c      30    34.29      10.9
C2/c      30    34.30      10.9
C2        30    34.29      10.9
C2        30    34.29      10.9
C2        30    34.29      11.0

The lowest of them:
P1; a 7.398, b 11.036, c 12.440, α 92.4, β 97.9, γ 90.6
Ti 0.817 0.436 0.025
Ti 0.168 0.934 0.113
Sn 0.073 0.724 0.610
Sn 0.708 0.316 0.466
Pb 0.359 0.294 0.089
Pb 0.627 0.798 0.051
Br 0.442 0.410 0.364
Br 0.266 0.749 0.468
Br 0.070 0.910 0.721
Br 0.758 0.685 0.527
Br 0.977 0.817 0.216
Br 0.081 0.505 0.149
Br 0.610 0.560 0.140
Br 0.518 0.361 0.903
Br 0.998 0.305 0.919
Br 0.199 0.561 0.722
Br 0.153 0.222 0.670
Br 0.810 0.605 0.904
Br 0.239 0.129 0.518
Br 0.708 0.100 0.416
Br 0.606 0.051 0.738
Br 0.669 0.349 0.656
Br 0.752 0.266 0.148
Br 0.459 0.868 0.238
Br 0.177 0.117 0.234
Br 0.913 0.995 0.988
Br 0.232 0.756 0.990
Br 0.575 0.849 0.767
Br 0.984 0.411 0.421
Br 0.384 0.050 0.999
Ti has 6 Br at 2.40–2.64 Å; Sn has 4 Br at 2.43–2.46 Å; Pb has 6 or 7 Br at 2.86–3.36 Å; Br–Br contacts of 2.29 Å.
